# More states and competing phases in DFT: Ga2Ir3Pb3O12

DFT here is VASP in r²SCAN+rVV10.

S2, as DFT relaxed it:
P1; a 5.611, b 7.325, c 7.331, α 60.5, β 71.7, γ 74.7
Ga 0.016 0.183 0.288
Ga 0.994 0.212 0.779
Ir 0.966 0.682 0.306
Ir 0.495 0.998 0.513
Ir 0.480 0.011 0.011
Pb 0.968 0.736 0.786
Pb 0.528 0.529 0.480
Pb 0.496 0.485 0.027
O 0.866 0.896 0.428
O 0.111 0.483 0.573
O 0.107 0.087 0.590
O 0.638 0.278 0.817
O 0.077 0.479 0.171
O 0.122 0.182 0.997
O 0.387 0.089 0.246
O 0.381 0.714 0.675
O 0.841 0.887 0.036
O 0.333 0.743 0.193
O 0.652 0.265 0.362
O 0.558 0.927 0.785
Ga has 4 or 6 O at 1.85–2.15 Å; Ir has 5 or 6 O at 1.92–2.08 Å; Pb has 5 or 6 O at 2.19–2.66 Å; Ir–Pb contacts of 2.65 Å.

The relaxation of S2 on the coarser k-mesh, printed by the script:
step   energy/eV  volume/Å³  force/(eV/Å)  pressure/GPa  cycles
   1  -441.25704    243.875        0.2439         2.132      24
   2  -441.29712    246.787        0.0397         0.033      15
   3  -441.29779    246.797        0.0205        -0.006      18
   4   -441.2977    246.793        0.0078         0.038      17

VASP's OSZICAR for S2, on the final 6×5×6 k-mesh:
       N       E                     dE             d eps       ncg     rms          rms(c)
DAV:   1    -0.441339401130E+03   -0.44134E+03   -0.41989E+00 32416   0.161E+01    0.656E+00
DAV:   2    -0.441357253538E+03   -0.17852E-01   -0.10730E+00 40520   0.757E+00    0.654E+00
DAV:   3    -0.441307505473E+03    0.49748E-01   -0.33823E-01 37144   0.305E+00    0.485E+00
DAV:   4    -0.441318345152E+03   -0.10840E-01   -0.11284E-01 41384   0.176E+00    0.189E+00
DAV:   5    -0.441320007134E+03   -0.16620E-02   -0.55431E-02 41504   0.152E+00    0.160E+00
DAV:   6    -0.441316786665E+03    0.32205E-02   -0.30528E-02 41112   0.836E-01    0.122E+00
DAV:   7    -0.441315433373E+03    0.13533E-02   -0.93996E-03 43248   0.476E-01    0.836E-01
DAV:   8    -0.441314461690E+03    0.97168E-03   -0.45354E-03 44592   0.317E-01    0.242E-01
DAV:   9    -0.441314582780E+03   -0.12109E-03   -0.15126E-03 42192   0.212E-01    0.223E-01
DAV:  10    -0.441314227511E+03    0.35527E-03   -0.70929E-04 40672   0.107E-01    0.968E-02
DAV:  11    -0.441314037029E+03    0.19048E-03   -0.26467E-04 37956   0.797E-02    0.867E-02
DAV:  12    -0.441314229161E+03   -0.19213E-03   -0.71044E-05 31648   0.440E-02    0.112E-01
DAV:  13    -0.441313883384E+03    0.34578E-03   -0.73855E-05 31568   0.316E-02    0.122E-01
DAV:  14    -0.441313997844E+03   -0.11446E-03   -0.15442E-05 23424   0.255E-02    0.275E-02
DAV:  15    -0.441314082913E+03   -0.85069E-04   -0.27349E-06 19176   0.123E-02    0.544E-02
DAV:  16    -0.441314190664E+03   -0.10775E-03   -0.24602E-06 19496   0.134E-02    0.144E-01
DAV:  17    -0.441314028808E+03    0.16186E-03   -0.15181E-06 19168   0.133E-02    0.343E-03
DAV:  18    -0.441314056391E+03   -0.27583E-04   -0.91263E-07 19024   0.101E-02    0.265E-02
DAV:  19    -0.441314044679E+03    0.11711E-04   -0.71877E-07 17740   0.660E-03    0.165E-02
DAV:  20    -0.441314026548E+03    0.18131E-04   -0.56701E-07 17424   0.702E-03    0.806E-04
DAV:  21    -0.441314024841E+03    0.17074E-05   -0.47547E-07 17056   0.509E-03
   1 F= -.44131402E+03 E0= -.44129815E+03  d E =-.317540E-01

S3, as DFT relaxed it:
P1; a 5.614, b 7.295, c 18.812, α 96.7, β 91.9, γ 105.3
Ga 0.220 0.946 0.237
Ga 0.083 0.125 0.072
Ga 0.552 0.619 0.570
Ga 0.413 0.807 0.407
Ga 0.880 0.282 0.906
Ga 0.746 0.465 0.735
Ir 0.267 0.449 0.231
Ir 0.667 0.831 0.161
Ir 0.849 0.683 0.330
Ir 0.598 0.125 0.565
Ir 0.000 0.508 0.496
Ir 0.188 0.355 0.665
Ir 0.329 0.682 0.832
Ir 0.332 0.184 0.830
Ir 0.509 0.008 0.995
Pb 0.104 0.659 0.073
Pb 0.647 0.352 0.173
Pb 0.826 0.160 0.323
Pb 0.437 0.331 0.405
Pb 0.976 0.028 0.507
Pb 0.159 0.831 0.658
Pb 0.760 0.003 0.742
Pb 0.948 0.770 0.890
Pb 0.485 0.486 0.991
O 0.330 0.703 0.191
O 0.034 0.334 0.141
O 0.031 0.947 0.140
O 0.435 0.212 0.064
O 0.199 0.203 0.277
O 0.212 0.849 0.334
O 0.859 0.842 0.253
O 0.727 0.598 0.108
O 0.145 0.905 0.999
O 0.938 0.475 0.269
O 0.559 0.051 0.212
O 0.533 0.839 0.065
O 0.657 0.378 0.523
O 0.365 0.012 0.476
O 0.363 0.621 0.471
O 0.755 0.887 0.394
O 0.530 0.878 0.611
O 0.549 0.511 0.661
O 0.191 0.516 0.587
O 0.061 0.276 0.442
O 0.480 0.567 0.322
O 0.264 0.145 0.601
O 0.894 0.727 0.547
O 0.847 0.529 0.406
O 0.986 0.074 0.857
O 0.665 0.670 0.793
O 0.691 0.290 0.804
O 0.103 0.557 0.737
O 0.864 0.517 0.957
O 0.875 0.161 0.998
O 0.512 0.183 0.922
O 0.386 0.928 0.790
O 0.816 0.247 0.657
O 0.558 0.794 0.921
O 0.241 0.421 0.870
O 0.197 0.181 0.735
Ga has 4 to 6 O at 1.85–2.19 Å; Ir has 5 or 6 O at 1.91–2.11 Å; Pb has 5 to 7 O at 2.18–2.69 Å; Ir–Pb contacts of 2.63–2.64 Å.

The relaxation of S3 on the coarser k-mesh, printed by the script:
step    energy/eV  volume/Å³  force/(eV/Å)  pressure/GPa  cycles
   1   -1323.5992    727.128        0.2876         2.203      26
   2  -1323.72704    736.345        0.1121         0.036      20
   3  -1323.73002    736.784        0.0997        -0.103      17
   4  -1323.73213    736.381        0.0086         0.028      17

VASP's OSZICAR for S3, on the final 6×5×2 k-mesh:
       N       E                     dE             d eps       ncg     rms          rms(c)
DAV:   1     0.157795298270E+05    0.15780E+05   -0.27725E+05 58788   0.290E+03
DAV:   2     0.322610975171E+04   -0.12553E+05   -0.11632E+05 56400   0.118E+03
DAV:   3    -0.719286465402E+03   -0.39454E+04   -0.36718E+04 59496   0.643E+02
DAV:   4    -0.154090474882E+04   -0.82162E+03   -0.77031E+03 83784   0.339E+02
DAV:   5    -0.161531382412E+04   -0.74409E+02   -0.69449E+02 86868   0.107E+02
DAV:   6    -0.162124739237E+04   -0.59336E+01   -0.55862E+01 88644   0.252E+01    0.190E+02
DAV:   7    -0.131330798616E+04    0.30794E+03   -0.16985E+02 79668   0.441E+01    0.134E+02
DAV:   8    -0.132256882369E+04   -0.92608E+01   -0.89335E+01 90324   0.336E+01    0.977E+01
DAV:   9    -0.132328382691E+04   -0.71500E+00   -0.91279E+00 83664   0.120E+01    0.730E+01
DAV:  10    -0.132298209637E+04    0.30173E+00   -0.88261E+00 82752   0.114E+01    0.250E+01
DAV:  11    -0.132386701709E+04   -0.88492E+00   -0.42693E+00 84084   0.744E+00    0.997E+00
DAV:  12    -0.132366326139E+04    0.20376E+00   -0.87784E-01 83832   0.305E+00    0.512E+00
DAV:  13    -0.132371736535E+04   -0.54104E-01   -0.38157E-01 86904   0.207E+00    0.345E+00
DAV:  14    -0.132373357961E+04   -0.16214E-01   -0.14766E-01 85140   0.118E+00    0.232E+00
DAV:  15    -0.132374344246E+04   -0.98628E-02   -0.52441E-02 81948   0.733E-01    0.164E+00
DAV:  16    -0.132374617803E+04   -0.27356E-02   -0.19407E-02 85020   0.421E-01    0.134E+00
DAV:  17    -0.132374735930E+04   -0.11813E-02   -0.22747E-02 87168   0.413E-01    0.728E-01
DAV:  18    -0.132374736994E+04   -0.10643E-04   -0.78840E-03 85092   0.256E-01    0.509E-01
DAV:  19    -0.132374759121E+04   -0.22127E-03   -0.50145E-03 84600   0.194E-01    0.378E-01
DAV:  20    -0.132374766858E+04   -0.77370E-04   -0.16462E-03 83628   0.108E-01    0.323E-01
DAV:  21    -0.132374750690E+04    0.16168E-03   -0.17822E-03 75468   0.104E-01    0.220E-01
DAV:  22    -0.132374728916E+04    0.21775E-03   -0.17833E-03 81084   0.103E-01    0.105E-01
DAV:  23    -0.132374751984E+04   -0.23068E-03   -0.31023E-04 71412   0.636E-02    0.113E-01
DAV:  24    -0.132374732196E+04    0.19788E-03   -0.33280E-04 57588   0.420E-02    0.438E-02
DAV:  25    -0.132374732121E+04    0.74490E-06   -0.35718E-05 43536   0.258E-02
   1 F= -.13237473E+04 E0= -.13237111E+04  d E =-.724945E-01  mag=    -1.2376

S5, as DFT relaxed it:
P1; a 7.319, b 7.955, c 8.968, α 96.5, β 102.3, γ 103.7
Ga 0.388 0.922 0.103
Ga 0.382 0.387 0.596
Ga 0.895 0.409 0.605
Ga 0.886 0.901 0.095
Ir 0.136 0.139 0.828
Ir 0.508 0.495 0.007
Ir 0.762 0.250 0.249
Ir 0.258 0.241 0.245
Ir 0.264 0.738 0.755
Ir 0.753 0.726 0.750
Pb 0.139 0.618 0.359
Pb 0.515 0.015 0.494
Pb 0.632 0.118 0.855
Pb 0.629 0.643 0.300
Pb 0.010 0.998 0.535
Pb 0.023 0.505 0.993
O 0.827 0.475 0.394
O 0.374 0.305 0.793
O 0.679 0.012 0.098
O 0.752 0.673 0.965
O 0.412 0.814 0.283
O 0.153 0.987 0.130
O 0.493 0.157 0.262
O 0.690 0.346 0.052
O 0.386 0.469 0.383
O 0.735 0.792 0.537
O 0.832 0.184 0.459
O 0.017 0.308 0.209
O 0.314 0.977 0.886
O 0.912 0.844 0.299
O 0.187 0.503 0.607
O 0.259 0.171 0.454
O 0.954 0.293 0.785
O 0.653 0.461 0.655
O 0.988 0.644 0.752
O 0.217 0.828 0.557
O 0.897 0.971 0.870
O 0.274 0.323 0.043
O 0.342 0.675 0.966
O 0.528 0.811 0.741
Ga has 5 or 6 O at 1.86–2.17 Å; Ir has 5 or 6 O at 1.91–2.18 Å; Pb has 5 to 7 O at 2.17–2.68 Å; Ir–Pb contacts of 2.62 Å.

The relaxation of S5 on the coarser k-mesh, printed by the script:
step   energy/eV  volume/Å³  force/(eV/Å)  pressure/GPa  cycles
   1  -882.20445    482.107        0.3189         2.244      26
   2  -882.28911    488.229        0.0811        -0.008      21
   3  -882.29131    488.261        0.0337        -0.036      19

VASP's OSZICAR for S5, on the final 5×5×4 k-mesh:
       N       E                     dE             d eps       ncg     rms          rms(c)
DAV:   1    -0.882352441577E+03   -0.88235E+03   -0.84919E+00 33824   0.163E+01    0.988E+00
DAV:   2    -0.882381015727E+03   -0.28574E-01   -0.26016E+00 39808   0.897E+00    0.890E+00
DAV:   3    -0.882294216893E+03    0.86799E-01   -0.17789E+00 43080   0.389E+00    0.710E+00
DAV:   4    -0.882351870291E+03   -0.57653E-01   -0.10934E+00 42216   0.276E+00    0.493E+00
DAV:   5    -0.882296976576E+03    0.54894E-01   -0.86545E-01 42472   0.237E+00    0.261E+00
DAV:   6    -0.882285837531E+03    0.11139E-01   -0.23332E-01 44848   0.145E+00    0.208E+00
DAV:   7    -0.882282670178E+03    0.31674E-02   -0.66777E-02 44792   0.819E-01    0.182E+00
DAV:   8    -0.882281490426E+03    0.11798E-02   -0.19131E-02 46600   0.491E-01    0.141E+00
DAV:   9    -0.882280504167E+03    0.98626E-03   -0.96824E-03 48384   0.316E-01    0.896E-01
DAV:  10    -0.882279038052E+03    0.14661E-02   -0.98534E-03 45496   0.326E-01    0.341E-01
DAV:  11    -0.882278853283E+03    0.18477E-03   -0.45310E-03 44656   0.260E-01    0.325E-01
DAV:  12    -0.882278056534E+03    0.79675E-03   -0.15555E-03 45120   0.122E-01    0.881E-02
DAV:  13    -0.882277958726E+03    0.97808E-04   -0.57798E-04 37392   0.856E-02    0.623E-02
DAV:  14    -0.882277865734E+03    0.92992E-04   -0.24207E-04 33824   0.403E-02    0.616E-02
DAV:  15    -0.882277725898E+03    0.13984E-03   -0.99783E-05 30544   0.376E-02    0.495E-02
DAV:  16    -0.882277947483E+03   -0.22158E-03   -0.25474E-05 22568   0.247E-02    0.853E-02
DAV:  17    -0.882277549226E+03    0.39826E-03   -0.17752E-05 21216   0.212E-02    0.137E-01
DAV:  18    -0.882278058629E+03   -0.50940E-03   -0.73367E-06 19976   0.244E-02    0.162E-01
DAV:  19    -0.882277839535E+03    0.21909E-03   -0.36715E-06 19176   0.117E-02    0.324E-02
DAV:  20    -0.882277866370E+03   -0.26835E-04   -0.27633E-06 19176   0.133E-02    0.493E-02
DAV:  21    -0.882277821262E+03    0.45108E-04   -0.22865E-06 19152   0.855E-03    0.254E-02
DAV:  22    -0.882277776672E+03    0.44590E-04   -0.22623E-06 19152   0.104E-02    0.842E-04
DAV:  23    -0.882277783702E+03   -0.70307E-05   -0.19147E-06 18208   0.809E-03
   1 F= -.88227778E+03 E0= -.88226145E+03  d E =-.326772E-01

S9, as DFT relaxed it:
P1; a 5.632, b 7.374, c 18.972, α 95.1, β 97.2, γ 108.9
Ga 0.092 0.650 0.063
Ga 0.053 0.137 0.063
Ga 0.711 0.969 0.734
Ga 0.738 0.500 0.728
Ga 0.427 0.328 0.399
Ga 0.386 0.799 0.399
Ir 0.342 0.656 0.838
Ir 0.502 0.483 0.004
Ir 0.484 0.985 0.002
Ir 0.523 0.636 0.563
Ir 0.147 0.812 0.674
Ir 0.151 0.326 0.674
Ir 0.672 0.319 0.170
Ir 0.840 0.152 0.337
Ir 0.821 0.644 0.333
Pb 0.896 0.315 0.913
Pb 0.165 0.447 0.219
Pb 0.673 0.813 0.160
Pb 0.841 0.788 0.887
Pb 0.000 0.983 0.506
Pb 0.341 0.161 0.828
Pb 0.233 0.979 0.249
Pb 0.538 0.144 0.586
Pb 0.017 0.494 0.503
O 0.839 0.587 0.975
O 0.948 0.536 0.820
O 0.150 0.392 0.034
O 0.404 0.452 0.766
O 0.260 0.717 0.159
O 0.156 0.920 0.044
O 0.460 0.733 0.037
O 0.308 0.460 0.905
O 0.817 0.033 0.970
O 0.603 0.521 0.236
O 0.731 0.513 0.097
O 0.481 0.223 0.967
O 0.472 0.842 0.633
O 0.573 0.848 0.497
O 0.851 0.777 0.726
O 0.057 0.752 0.426
O 0.930 0.075 0.827
O 0.792 0.215 0.703
O 0.247 0.093 0.674
O 0.910 0.743 0.582
O 0.482 0.442 0.637
O 0.267 0.858 0.905
O 0.391 0.857 0.766
O 0.025 0.538 0.675
O 0.178 0.254 0.307
O 0.278 0.215 0.152
O 0.493 0.055 0.373
O 0.725 0.114 0.096
O 0.590 0.419 0.499
O 0.501 0.593 0.377
O 0.785 0.395 0.372
O 0.640 0.122 0.237
O 0.156 0.693 0.301
O 0.945 0.236 0.577
O 0.079 0.215 0.430
O 0.833 0.891 0.301
Ga has 5 or 6 O at 1.83–2.24 Å; Ir has 5 or 6 O at 1.91–2.09 Å; Pb has 4 to 7 O at 2.19–2.62 Å; Ir–Pb contacts of 2.65–2.67 Å.

The relaxation of S9 on the coarser k-mesh, printed by the script:
step    energy/eV  volume/Å³  force/(eV/Å)  pressure/GPa  cycles
   1  -1323.01027    721.306        0.3723         2.305      32
   2  -1323.16986    732.244        0.1681         0.064      17
   3  -1323.17109    733.295        0.2012        -0.257      17
   4  -1323.18527     732.48        0.0328         0.009      15

VASP's OSZICAR for S9, on the final 6×5×2 k-mesh:
       N       E                     dE             d eps       ncg     rms          rms(c)
DAV:   1     0.157928103652E+05    0.15793E+05   -0.27727E+05 58896   0.290E+03
DAV:   2     0.324022761057E+04   -0.12553E+05   -0.11631E+05 56292   0.119E+03
DAV:   3    -0.716118250418E+03   -0.39563E+04   -0.36820E+04 59532   0.642E+02
DAV:   4    -0.154051152832E+04   -0.82439E+03   -0.77268E+03 83676   0.340E+02
DAV:   5    -0.161520982131E+04   -0.74698E+02   -0.69684E+02 86664   0.107E+02
DAV:   6    -0.162122304390E+04   -0.60132E+01   -0.56582E+01 88404   0.253E+01    0.188E+02
DAV:   7    -0.131211564567E+04    0.30911E+03   -0.17359E+02 79332   0.442E+01    0.133E+02
DAV:   8    -0.132244612327E+04   -0.10330E+02   -0.90528E+01 90084   0.338E+01    0.978E+01
DAV:   9    -0.132271612385E+04   -0.27000E+00   -0.95718E+00 83184   0.127E+01    0.733E+01
DAV:  10    -0.132247895777E+04    0.23717E+00   -0.95371E+00 83364   0.115E+01    0.271E+01
DAV:  11    -0.132343762188E+04   -0.95866E+00   -0.68673E+00 84936   0.872E+00    0.120E+01
DAV:  12    -0.132307331620E+04    0.36431E+00   -0.27748E+00 81816   0.453E+00    0.576E+00
DAV:  13    -0.132314631136E+04   -0.72995E-01   -0.31957E-01 83520   0.207E+00    0.394E+00
DAV:  14    -0.132319635969E+04   -0.50048E-01   -0.10561E-01 86928   0.116E+00    0.251E+00
DAV:  15    -0.132320755480E+04   -0.11195E-01   -0.30090E-02 86400   0.569E-01    0.174E+00
DAV:  16    -0.132321145470E+04   -0.38999E-02   -0.15082E-02 88164   0.416E-01    0.129E+00
DAV:  17    -0.132321202001E+04   -0.56531E-03   -0.10938E-02 86640   0.321E-01    0.758E-01
DAV:  18    -0.132321073504E+04    0.12850E-02   -0.64122E-03 83868   0.289E-01    0.384E-01
DAV:  19    -0.132321120039E+04   -0.46535E-03   -0.27302E-03 86856   0.188E-01    0.348E-01
DAV:  20    -0.132321116895E+04    0.31444E-04   -0.78349E-04 83652   0.750E-02    0.331E-01
DAV:  21    -0.132321110594E+04    0.63001E-04   -0.18486E-04 64608   0.407E-02    0.335E-01
DAV:  22    -0.132321113127E+04   -0.25324E-04   -0.44019E-05 44484   0.227E-02    0.360E-01
DAV:  23    -0.132321126421E+04   -0.13294E-03   -0.38197E-04 70596   0.690E-02    0.368E-01
DAV:  24    -0.132321096357E+04    0.30064E-03   -0.30379E-04 69420   0.470E-02    0.205E-01
DAV:  25    -0.132321086960E+04    0.93967E-04   -0.55014E-05 41940   0.292E-02    0.149E-01
DAV:  26    -0.132321075728E+04    0.11231E-03   -0.54068E-05 41976   0.247E-02    0.918E-02
DAV:  27    -0.132321067038E+04    0.86909E-04   -0.88515E-05 51468   0.279E-02    0.583E-02
DAV:  28    -0.132321061018E+04    0.60196E-04   -0.53645E-05 44244   0.220E-02    0.408E-02
DAV:  29    -0.132321056357E+04    0.46608E-04   -0.33740E-05 41568   0.196E-02    0.311E-02
DAV:  30    -0.132321043593E+04    0.12764E-03   -0.15618E-04 58476   0.336E-02    0.605E-02
DAV:  31    -0.132321035791E+04    0.78019E-04   -0.80246E-05 45420   0.224E-02    0.913E-02
DAV:  32    -0.132321036150E+04   -0.35834E-05   -0.17219E-05 36804   0.182E-02
   1 F= -.13232104E+04 E0= -.13231827E+04  d E =-.553015E-01  mag=    -0.0056

S11, as DFT relaxed it:
P1; a 7.375, b 8.932, c 11.774, α 76.9, β 88.7, γ 77.0
Ga 0.580 0.126 0.957
Ga 0.743 0.454 0.271
Ga 0.237 0.463 0.288
Ga 0.906 0.802 0.603
Ga 0.079 0.113 0.936
Ga 0.143 0.826 0.838
Ir 0.642 0.841 0.334
Ir 0.304 0.168 0.163
Ir 0.816 0.163 0.162
Ir 0.401 0.788 0.611
Ir 0.313 0.175 0.666
Ir 0.974 0.503 0.499
Ir 0.481 0.498 0.494
Ir 0.972 0.504 0.998
Ir 0.644 0.836 0.815
Pb 0.067 0.141 0.425
Pb 0.910 0.756 0.093
Pb 0.467 0.484 0.010
Pb 0.739 0.479 0.752
Pb 0.572 0.094 0.425
Pb 0.142 0.818 0.346
Pb 0.417 0.804 0.087
Pb 0.240 0.415 0.769
Pb 0.814 0.150 0.685
O 0.312 0.239 0.311
O 0.695 0.678 0.231
O 0.317 0.098 0.009
O 0.469 0.738 0.450
O 0.523 0.340 0.876
O 0.840 0.117 0.001
O 0.548 0.212 0.107
O 0.416 0.939 0.232
O 0.775 0.221 0.316
O 0.159 0.591 0.887
O 0.195 0.399 0.108
O 0.075 0.104 0.207
O 0.992 0.571 0.648
O 0.365 0.016 0.566
O 0.979 0.431 0.346
O 0.135 0.073 0.781
O 0.180 0.673 0.206
O 0.501 0.460 0.330
O 0.216 0.543 0.439
O 0.082 0.275 0.568
O 0.433 0.556 0.648
O 0.823 0.930 0.220
O 0.865 0.739 0.445
O 0.742 0.439 0.542
O 0.653 0.905 0.970
O 0.014 0.341 0.895
O 0.663 0.764 0.666
O 0.797 0.402 0.116
O 0.825 0.027 0.544
O 0.147 0.826 0.557
O 0.905 0.866 0.767
O 0.742 0.608 0.896
O 0.119 0.882 0.982
O 0.482 0.268 0.548
O 0.535 0.066 0.769
O 0.387 0.782 0.788
Ga has 5 or 6 O at 1.86–2.14 Å; Ir has 5 or 6 O at 1.92–2.10 Å; Pb has 4 to 8 O at 2.17–2.69 Å; Ir–Pb contacts of 2.65–2.68 Å.

The relaxation of S11 on the coarser k-mesh, printed by the script:
step    energy/eV  volume/Å³  force/(eV/Å)  pressure/GPa  cycles
   1  -1322.95018    726.292        0.2951         2.054      43
   2  -1323.08525    735.033        0.1128         0.021      17
   3  -1323.08347    736.268        0.1583        -0.108      21
   4  -1323.09039    735.891        0.0246         0.032      14

VASP's OSZICAR for S11, on the final 5×4×3 k-mesh:
       N       E                     dE             d eps       ncg     rms          rms(c)
DAV:   1     0.157591072152E+05    0.15759E+05   -0.27739E+05 57060   0.290E+03
DAV:   2     0.322836370532E+04   -0.12531E+05   -0.11619E+05 54396   0.118E+03
DAV:   3    -0.719978824383E+03   -0.39483E+04   -0.36758E+04 57864   0.642E+02
DAV:   4    -0.154162427826E+04   -0.82165E+03   -0.76947E+03 81240   0.339E+02
DAV:   5    -0.161603296957E+04   -0.74409E+02   -0.69330E+02 84288   0.106E+02
DAV:   6    -0.162202864786E+04   -0.59957E+01   -0.56354E+01 85848   0.253E+01    0.189E+02
DAV:   7    -0.131316585314E+04    0.30886E+03   -0.18896E+02 77148   0.450E+01    0.134E+02
DAV:   8    -0.132220569068E+04   -0.90398E+01   -0.91423E+01 86964   0.327E+01    0.979E+01
DAV:   9    -0.132307993163E+04   -0.87424E+00   -0.93938E+00 79140   0.118E+01    0.739E+01
DAV:  10    -0.132237173210E+04    0.70820E+00   -0.84840E+00 79452   0.107E+01    0.280E+01
DAV:  11    -0.132332211511E+04   -0.95038E+00   -0.75206E+00 80208   0.775E+00    0.129E+01
DAV:  12    -0.132296338359E+04    0.35873E+00   -0.19721E+00 76140   0.369E+00    0.668E+00
DAV:  13    -0.132302272254E+04   -0.59339E-01   -0.49616E-01 83700   0.214E+00    0.457E+00
DAV:  14    -0.132308324964E+04   -0.60527E-01   -0.14601E-01 85164   0.132E+00    0.299E+00
DAV:  15    -0.132310290902E+04   -0.19659E-01   -0.61861E-02 84360   0.756E-01    0.172E+00
DAV:  16    -0.132310468232E+04   -0.17733E-02   -0.21833E-02 84360   0.456E-01    0.142E+00
DAV:  17    -0.132310506382E+04   -0.38150E-03   -0.95956E-03 87384   0.259E-01    0.105E+00
DAV:  18    -0.132310459444E+04    0.46938E-03   -0.66601E-03 85188   0.225E-01    0.591E-01
DAV:  19    -0.132310364338E+04    0.95106E-03   -0.42862E-03 83400   0.181E-01    0.307E-01
DAV:  20    -0.132310370697E+04   -0.63591E-04   -0.11733E-03 82296   0.123E-01    0.276E-01
DAV:  21    -0.132310352599E+04    0.18098E-03   -0.39074E-04 71196   0.518E-02    0.251E-01
DAV:  22    -0.132310308201E+04    0.44398E-03   -0.34867E-04 62964   0.462E-02    0.146E-01
DAV:  23    -0.132310337826E+04   -0.29626E-03   -0.39026E-04 67344   0.595E-02    0.159E-01
DAV:  24    -0.132310324142E+04    0.13684E-03   -0.58811E-05 39768   0.248E-02    0.911E-02
DAV:  25    -0.132310322244E+04    0.18979E-04   -0.42751E-05 38364   0.242E-02    0.636E-02
DAV:  26    -0.132310312028E+04    0.10216E-03   -0.94119E-05 43368   0.228E-02    0.289E-02
DAV:  27    -0.132310312183E+04   -0.15412E-05   -0.15646E-05 36588   0.201E-02
   1 F= -.13231031E+04 E0= -.13230727E+04  d E =-.607495E-01  mag=    -0.2922

S12, as DFT relaxed it:
P1; a 7.241, b 9.440, c 11.339, α 75.7, β 85.7, γ 77.9
Ga 0.714 0.479 0.750
Ga 0.378 0.814 0.604
Ga 0.053 0.132 0.414
Ga 0.718 0.470 0.267
Ga 0.398 0.795 0.091
Ga 0.187 0.828 0.853
Ir 0.356 0.166 0.663
Ir 0.857 0.174 0.673
Ir 0.508 0.503 0.506
Ir 0.685 0.828 0.331
Ir 0.184 0.824 0.339
Ir 0.843 0.162 0.171
Ir 0.043 0.126 0.919
Ir 0.018 0.490 0.000
Ir 0.520 0.490 0.005
Pb 0.904 0.833 0.598
Pb 0.539 0.134 0.456
Pb 0.000 0.484 0.502
Pb 0.247 0.487 0.262
Pb 0.868 0.791 0.126
Pb 0.329 0.141 0.168
Pb 0.569 0.157 0.928
Pb 0.196 0.481 0.788
Pb 0.667 0.811 0.839
O 0.847 0.095 0.522
O 0.243 0.208 0.821
O 0.843 0.271 0.816
O 0.375 0.938 0.717
O 0.926 0.555 0.672
O 0.524 0.614 0.638
O 0.732 0.378 0.593
O 0.611 0.117 0.739
O 0.186 0.733 0.721
O 0.329 0.392 0.621
O 0.101 0.205 0.588
O 0.988 0.003 0.807
O 0.176 0.750 0.192
O 0.575 0.876 0.492
O 0.183 0.914 0.485
O 0.691 0.601 0.383
O 0.260 0.217 0.340
O 0.858 0.272 0.302
O 0.069 0.036 0.265
O 0.935 0.776 0.410
O 0.522 0.390 0.380
O 0.664 0.052 0.285
O 0.429 0.864 0.251
O 0.277 0.626 0.433
O 0.502 0.425 0.855
O 0.921 0.533 0.166
O 0.524 0.576 0.153
O 0.027 0.262 0.046
O 0.603 0.880 0.011
O 0.225 0.942 0.980
O 0.410 0.703 0.935
O 0.271 0.438 0.075
O 0.856 0.049 0.042
O 0.000 0.715 0.960
O 0.762 0.534 0.919
O 0.617 0.287 0.093
Ga has 5 or 6 O at 1.89–2.20 Å; Ir has 5 or 6 O at 1.93–2.14 Å; Pb has 4 to 7 O at 2.18–2.66 Å; Ir–Pb contacts of 2.65–2.66 Å.

The relaxation of S12 on the coarser k-mesh, printed by the script:
step    energy/eV  volume/Å³  force/(eV/Å)  pressure/GPa  cycles
   1  -1322.86704     724.89        0.3244         2.086      33
   2    -1322.997    733.832         0.069         0.035      20
   3  -1323.00033    734.353        0.0202        -0.046      19

VASP's OSZICAR for S12, on the final 5×4×3 k-mesh:
       N       E                     dE             d eps       ncg     rms          rms(c)
DAV:   1     0.157631597912E+05    0.15763E+05   -0.27728E+05 57384   0.290E+03
DAV:   2     0.324028676375E+04   -0.12523E+05   -0.11605E+05 54756   0.119E+03
DAV:   3    -0.716978823813E+03   -0.39573E+04   -0.36854E+04 57900   0.642E+02
DAV:   4    -0.154080487570E+04   -0.82383E+03   -0.77165E+03 81276   0.339E+02
DAV:   5    -0.161549160396E+04   -0.74687E+02   -0.69567E+02 84192   0.106E+02
DAV:   6    -0.162147092057E+04   -0.59793E+01   -0.56260E+01 85908   0.253E+01    0.189E+02
DAV:   7    -0.131358484552E+04    0.30789E+03   -0.18535E+02 77268   0.448E+01    0.134E+02
DAV:   8    -0.132209270610E+04   -0.85079E+01   -0.83952E+01 86664   0.319E+01    0.980E+01
DAV:   9    -0.132295425441E+04   -0.86155E+00   -0.91447E+00 80376   0.117E+01    0.739E+01
DAV:  10    -0.132223831766E+04    0.71594E+00   -0.81047E+00 80388   0.108E+01    0.267E+01
DAV:  11    -0.132303984071E+04   -0.80152E+00   -0.39915E+00 80724   0.723E+00    0.111E+01
DAV:  12    -0.132286274999E+04    0.17709E+00   -0.92067E-01 81204   0.305E+00    0.603E+00
DAV:  13    -0.132296456397E+04   -0.10181E+00   -0.34498E-01 84756   0.190E+00    0.421E+00
DAV:  14    -0.132300098185E+04   -0.36418E-01   -0.13881E-01 82140   0.101E+00    0.282E+00
DAV:  15    -0.132302331658E+04   -0.22335E-01   -0.67617E-02 77988   0.653E-01    0.189E+00
DAV:  16    -0.132302836978E+04   -0.50532E-02   -0.26761E-02 83292   0.468E-01    0.145E+00
DAV:  17    -0.132303232918E+04   -0.39594E-02   -0.30028E-02 84084   0.468E-01    0.972E-01
DAV:  18    -0.132303169894E+04    0.63024E-03   -0.11091E-02 84552   0.294E-01    0.667E-01
DAV:  19    -0.132303181672E+04   -0.11778E-03   -0.32819E-03 85848   0.193E-01    0.535E-01
DAV:  20    -0.132303164089E+04    0.17583E-03   -0.10976E-03 79908   0.932E-02    0.408E-01
DAV:  21    -0.132303095329E+04    0.68760E-03   -0.19958E-03 71508   0.950E-02    0.248E-01
DAV:  22    -0.132303135963E+04   -0.40634E-03   -0.11618E-03 65208   0.114E-01    0.204E-01
DAV:  23    -0.132303127456E+04    0.85067E-04   -0.33751E-04 65532   0.433E-02    0.165E-01
DAV:  24    -0.132303114836E+04    0.12620E-03   -0.20233E-04 49104   0.319E-02    0.104E-01
DAV:  25    -0.132303111464E+04    0.33727E-04   -0.15056E-04 46068   0.293E-02    0.701E-02
DAV:  26    -0.132303106032E+04    0.54315E-04   -0.12513E-04 44040   0.269E-02    0.434E-02
DAV:  27    -0.132303099182E+04    0.68502E-04   -0.16781E-04 47520   0.274E-02    0.261E-02
DAV:  28    -0.132303100523E+04   -0.13414E-04   -0.22503E-05 37224   0.215E-02
   1 F= -.13230310E+04 E0= -.13229994E+04  d E =-.632999E-01  mag=     0.3508

S14, as DFT relaxed it:
P1; a 5.555, b 7.373, c 12.059, α 90.1, β 95.1, γ 92.9
Ga 0.235 0.948 0.233
Ga 0.511 0.694 0.488
Ga 0.759 0.441 0.739
Ga 0.991 0.217 0.994
Ir 0.468 0.185 0.494
Ir 0.259 0.236 0.756
Ir 0.491 0.001 0.009
Ir 0.959 0.689 0.993
Ir 0.725 0.750 0.257
Ir 0.995 0.503 0.519
Pb 0.736 0.966 0.756
Pb 0.035 0.014 0.501
Pb 0.736 0.230 0.255
Pb 0.201 0.483 0.265
Pb 0.530 0.525 0.009
Pb 0.265 0.722 0.755
O 0.541 0.229 0.661
O 0.642 0.949 0.525
O 0.408 0.761 0.334
O 0.203 0.724 0.554
O 0.391 0.152 0.325
O 0.720 0.592 0.604
O 0.545 0.915 0.159
O 0.091 0.012 0.694
O 0.319 0.432 0.460
O 0.808 0.278 0.466
O 0.939 0.964 0.310
O 0.426 0.077 0.857
O 0.020 0.741 0.161
O 0.139 0.456 0.028
O 0.949 0.245 0.838
O 0.685 0.231 0.048
O 0.912 0.647 0.827
O 0.209 0.097 0.089
O 0.071 0.402 0.666
O 0.559 0.519 0.200
O 0.806 0.925 0.959
O 0.300 0.776 0.964
O 0.469 0.447 0.817
O 0.815 0.627 0.398
Ga has 4 or 6 O at 1.85–2.17 Å; Ir has 5 or 6 O at 1.91–2.09 Å; Pb has 4 or 5 O at 2.18–2.57 Å; Ir–Pb contacts of 2.64–2.67 Å.

The relaxation of S14 on the coarser k-mesh, printed by the script:
step   energy/eV  volume/Å³  force/(eV/Å)  pressure/GPa  cycles
   1  -881.92957    485.819        0.3188         1.953      26
   2  -882.02453    490.503        0.2419         0.179      17
   3   -882.0283    491.899        0.2384        -0.113      15
   4  -882.03811    491.554        0.0551        -0.112      20
   5  -882.03887    491.003        0.0401         0.039      20
   6  -882.03973    491.133        0.0188        -0.008      20
   7   -882.0154    491.133        0.1442         0.018      41
   8  -882.02054    491.328        0.0433         0.017      21
   9  -882.02086    491.277        0.0186         0.015      20

VASP's OSZICAR for S14, on the final 6×5×3 k-mesh:
       N       E                     dE             d eps       ncg     rms          rms(c)
DAV:   1     0.105865051280E+05    0.10587E+05   -0.18572E+05 27740   0.294E+03
DAV:   2     0.217573804681E+04   -0.84108E+04   -0.78320E+04 26792   0.120E+03
DAV:   3    -0.481694529034E+03   -0.26574E+04   -0.24850E+04 28120   0.655E+02
DAV:   4    -0.103824078296E+04   -0.55655E+03   -0.52525E+03 39640   0.346E+02
DAV:   5    -0.108982742732E+04   -0.51587E+02   -0.47908E+02 40936   0.110E+02
DAV:   6    -0.109427314087E+04   -0.44457E+01   -0.41541E+01 41816   0.267E+01    0.139E+02
DAV:   7    -0.918857075701E+03    0.17542E+03   -0.32893E+01 37536   0.324E+01    0.123E+02
DAV:   8    -0.879800503509E+03    0.39057E+02   -0.94541E+01 42200   0.391E+01    0.950E+01
DAV:   9    -0.888371193349E+03   -0.85707E+01   -0.35910E+01 41864   0.225E+01    0.102E+02
DAV:  10    -0.892125555397E+03   -0.37544E+01   -0.35629E+00 43328   0.102E+01    0.123E+02
DAV:  11    -0.884253846666E+03    0.78717E+01   -0.42005E+01 40792   0.375E+01    0.281E+01
DAV:  12    -0.884490293480E+03   -0.23645E+00   -0.86408E+00 36352   0.968E+00    0.289E+01
DAV:  13    -0.885061650728E+03   -0.57136E+00   -0.64696E-01 41024   0.355E+00    0.277E+01
DAV:  14    -0.885180567249E+03   -0.11892E+00   -0.88823E-02 41792   0.113E+00    0.277E+01
DAV:  15    -0.885296478214E+03   -0.11591E+00   -0.19251E-02 41296   0.646E-01    0.276E+01
DAV:  16    -0.884243255458E+03    0.10532E+01   -0.29048E-01 39592   0.469E+00    0.173E+01
DAV:  17    -0.881941158114E+03    0.23021E+01   -0.75555E+00 41096   0.205E+01    0.226E+01
DAV:  18    -0.882112326821E+03   -0.17117E+00   -0.19240E+00 37088   0.587E+00    0.166E+01
DAV:  19    -0.882122295086E+03   -0.99683E-02   -0.56832E-02 40072   0.115E+00    0.167E+01
DAV:  20    -0.882130479874E+03   -0.81848E-02   -0.52497E-03 43368   0.352E-01    0.164E+01
DAV:  21    -0.882130949232E+03   -0.46936E-03   -0.84915E-04 37832   0.135E-01    0.165E+01
DAV:  22    -0.882081052055E+03    0.49897E-01   -0.88489E-02 38632   0.242E+00    0.115E+01
DAV:  23    -0.882073553432E+03    0.74986E-02   -0.10360E-01 39784   0.252E+00    0.779E+00
DAV:  24    -0.882072529838E+03    0.10236E-02   -0.19690E-02 39752   0.707E-01    0.689E+00
DAV:  25    -0.882049582160E+03    0.22948E-01   -0.45433E-02 39224   0.223E+00    0.448E+00
DAV:  26    -0.882042301904E+03    0.72803E-02   -0.43598E-02 38888   0.124E+00    0.373E+00
DAV:  27    -0.882042986387E+03   -0.68448E-03   -0.83515E-03 38784   0.486E-01    0.320E+00
DAV:  28    -0.882039390721E+03    0.35957E-02   -0.11709E-02 38400   0.108E+00    0.150E+00
DAV:  29    -0.882038001379E+03    0.13893E-02   -0.72911E-03 40360   0.608E-01    0.111E+00
DAV:  30    -0.882037048757E+03    0.95262E-03   -0.28055E-03 40400   0.333E-01    0.128E+00
DAV:  31    -0.882035819930E+03    0.12288E-02   -0.11282E-03 41176   0.248E-01    0.122E+00
DAV:  32    -0.882035613932E+03    0.20600E-03   -0.15591E-03 38808   0.344E-01    0.904E-01
DAV:  33    -0.882035354279E+03    0.25965E-03   -0.46673E-04 39072   0.130E-01    0.748E-01
DAV:  34    -0.882035147788E+03    0.20649E-03   -0.12216E-04 31072   0.714E-02    0.765E-01
DAV:  35    -0.882034822218E+03    0.32557E-03   -0.10729E-04 28592   0.555E-02    0.695E-01
DAV:  36    -0.882034196204E+03    0.62601E-03   -0.33567E-04 38776   0.157E-01    0.737E-01
DAV:  37    -0.882033713025E+03    0.48318E-03   -0.28214E-04 38112   0.109E-01    0.576E-01
DAV:  38    -0.882033555294E+03    0.15773E-03   -0.53044E-05 19784   0.779E-02    0.450E-01
DAV:  39    -0.882033330872E+03    0.22442E-03   -0.20592E-04 36880   0.728E-02    0.310E-01
DAV:  40    -0.882033291513E+03    0.39359E-04   -0.17031E-05 18352   0.275E-02    0.296E-01
DAV:  41    -0.882033193557E+03    0.97956E-04   -0.19701E-05 17776   0.431E-02    0.234E-01
DAV:  42    -0.882033045129E+03    0.14843E-03   -0.24043E-04 37072   0.787E-02    0.173E-01
DAV:  43    -0.882033033976E+03    0.11153E-04   -0.19888E-05 17960   0.241E-02
   1 F= -.88203303E+03 E0= -.88201967E+03  d E =-.267184E-01

S18, as DFT relaxed it:
P-1; a 5.781, b 7.204, c 7.213, α 118.3, β 104.6, γ 93.2
Ga 2i 0.000 0.733 0.534
Ir 1f 0.500 0.000 0.500
Ir 1h 0.500 0.500 0.500
Ir 1d 0.500 0.000 0.000
Pb 2i 0.992 0.755 0.033
Pb 1e 0.500 0.500 0.000
O 2i 0.852 0.132 0.586
O 2i 0.859 0.519 0.606
O 2i 0.526 0.705 0.805
O 2i 0.136 0.925 0.848
O 2i 0.584 0.121 0.824
O 2i 0.359 0.271 0.557
Ga has 5 O at 1.88–2.03 Å; Ir has 6 O at 1.94–2.06 Å; Pb has 6 O at 2.29–2.68 Å.

The relaxation of S18 on the coarser k-mesh, printed by the script:
step   energy/eV  volume/Å³  force/(eV/Å)  pressure/GPa  cycles
   1  -440.85456    248.348        0.2537         1.575      28
   2  -440.88517    250.482        0.0232        -0.055      15
   3  -440.88546    250.425        0.0046         0.126      14
   4  -440.88558    250.563        0.0047         0.126      17
   5  -440.88135    251.957        0.0407        -0.864      31
   6  -440.88591    250.563         0.007         -0.03      32

VASP's OSZICAR for S18, on the final 6×6×6 k-mesh:
       N       E                     dE             d eps       ncg     rms          rms(c)
DAV:   1     0.362161612035E+04    0.36216E+04   -0.11245E+05 85995   0.263E+03
DAV:   2     0.331887899582E+03   -0.32897E+04   -0.30317E+04 79665   0.104E+03
DAV:   3    -0.439234159511E+03   -0.77112E+03   -0.72104E+03 81660   0.476E+02
DAV:   4    -0.538093716138E+03   -0.98860E+02   -0.96826E+02102810   0.228E+02
DAV:   5    -0.542528105610E+03   -0.44344E+01   -0.44038E+01 98415   0.419E+01
DAV:   6    -0.542754362531E+03   -0.22626E+00   -0.22581E+00113745   0.764E+00    0.111E+02
DAV:   7    -0.438342603440E+03    0.10441E+03   -0.98658E+01 93645   0.378E+01    0.811E+01
DAV:   8    -0.439956826702E+03   -0.16142E+01   -0.18836E+01117300   0.226E+01    0.585E+01
DAV:   9    -0.440691523420E+03   -0.73470E+00   -0.26060E+00106845   0.914E+00    0.403E+01
DAV:  10    -0.440787396093E+03   -0.95873E-01   -0.33332E+00104160   0.854E+00    0.946E+00
DAV:  11    -0.440826094202E+03   -0.38698E-01   -0.15137E+00 94560   0.439E+00    0.556E+00
DAV:  12    -0.440870659486E+03   -0.44565E-01   -0.32322E-01110820   0.248E+00    0.313E+00
DAV:  13    -0.440896729724E+03   -0.26070E-01   -0.12834E-01109830   0.182E+00    0.205E+00
DAV:  14    -0.440900869524E+03   -0.41398E-02   -0.26819E-02 97200   0.630E-01    0.146E+00
DAV:  15    -0.440901861182E+03   -0.99166E-03   -0.19762E-02106950   0.631E-01    0.963E-01
DAV:  16    -0.440902501201E+03   -0.64002E-03   -0.30819E-03104070   0.262E-01    0.683E-01
DAV:  17    -0.440902412133E+03    0.89068E-04   -0.15394E-03107790   0.162E-01    0.475E-01
DAV:  18    -0.440901791633E+03    0.62050E-03   -0.20470E-03103185   0.167E-01    0.210E-01
DAV:  19    -0.440902098797E+03   -0.30716E-03   -0.87453E-04 94320   0.131E-01    0.178E-01
DAV:  20    -0.440902019560E+03    0.79237E-04   -0.12265E-04 85935   0.414E-02    0.113E-01
DAV:  21    -0.440902010145E+03    0.94144E-05   -0.12059E-04 76305   0.331E-02    0.698E-02
DAV:  22    -0.440902036905E+03   -0.26759E-04   -0.62394E-05 71220   0.252E-02    0.725E-02
DAV:  23    -0.440902045269E+03   -0.83640E-05   -0.37171E-05 52125   0.187E-02    0.891E-02
DAV:  24    -0.440902050599E+03   -0.53305E-05   -0.54754E-05 52755   0.181E-02
   1 F= -.44090205E+03 E0= -.44088432E+03  d E =-.354545E-01  mag=    -0.1029

Ir2Pb2O7, as DFT relaxed it:
Fd-3m (origin choice 1); a 10.245, b 10.245, c 10.245, α 90.0, β 90.0, γ 90.0
Ir 16d 0.375 0.625 0.375
Pb 16c 0.375 0.125 0.375
O 48f 0.205 0.000 0.500
O 8a 0.250 0.250 0.250
Ir has 6 O at 1.99 Å; Pb has 8 O at 2.22–2.51 Å.

The relaxation of Ir2Pb2O7 on the coarser k-mesh, printed by the script:
step   energy/eV  volume/Å³  force/(eV/Å)  pressure/GPa  cycles
   1  -538.62596    273.393        0.1425        -2.625       9
   2  -538.68621     268.75         0.011        -0.216      13
   3  -538.81981     268.75        0.0864        -0.305      10
   4  -538.82469    268.848        0.0084          0.07      14

VASP's OSZICAR for Ir2Pb2O7, on the final 4×4×4 k-mesh:
       N       E                     dE             d eps       ncg     rms          rms(c)
DAV:   1    -0.538866088221E+03   -0.53887E+03   -0.41187E+00  3072   0.162E+01    0.644E+00
DAV:   2    -0.538844397177E+03    0.21691E-01   -0.50260E-01  3544   0.704E+00    0.635E+00
DAV:   3    -0.538821082069E+03    0.23315E-01   -0.15384E-01  3808   0.254E+00    0.533E+00
DAV:   4    -0.538826588424E+03   -0.55064E-02   -0.39463E-02  3720   0.126E+00    0.131E+00
DAV:   5    -0.538825253053E+03    0.13354E-02   -0.97926E-03  3864   0.830E-01    0.354E-01
DAV:   6    -0.538824699043E+03    0.55401E-03   -0.14799E-03  3536   0.291E-01    0.415E-01
DAV:   7    -0.538824699384E+03   -0.34112E-06   -0.18938E-04  3536   0.747E-02    0.190E-01
DAV:   8    -0.538824695321E+03    0.40630E-05   -0.20258E-05  2184   0.473E-02
   1 F= -.53882470E+03 E0= -.53882470E+03  d E =-.480632E-09

Ga4PbO7, as DFT relaxed it:
Pmn21; a 13.013, b 5.216, c 4.966, α 90.0, β 90.0, γ 90.0
Ga 4b 0.117 0.672 0.583
Ga 4b 0.748 0.816 0.066
Pb 2a 0.500 0.833 0.671
O 4b 0.871 0.710 0.945
O 4b 0.125 0.334 0.480
O 4b 0.231 0.846 0.438
O 2a 0.000 0.824 0.459
Ga has 4 O at 1.80–1.88 Å; Pb has 3 O at 2.29–2.40 Å.

The relaxation of Ga4PbO7 on the coarser k-mesh, printed by the script:
step   energy/eV  volume/Å³  force/(eV/Å)  pressure/GPa  cycles
   1   -325.5058    349.325        0.1501        -0.522      37
   2   -325.5465    342.378         0.132        -0.444      13
   3   -325.5645    334.993        0.0804         0.229      21
   4  -325.57146     337.11        0.0164         0.028      24

VASP's OSZICAR for Ga4PbO7, on the final 5×5×2 k-mesh:
       N       E                     dE             d eps       ncg     rms          rms(c)
DAV:   1    -0.325496940352E+03   -0.32550E+03   -0.44967E+00  6552   0.176E+01    0.222E+00
DAV:   2    -0.325543949037E+03   -0.47009E-01   -0.10844E+00  8440   0.893E+00    0.410E+00
DAV:   3    -0.325571882717E+03   -0.27934E-01   -0.24575E-01  8968   0.281E+00    0.510E+00
DAV:   4    -0.325572226357E+03   -0.34364E-03   -0.90376E-02  8592   0.421E+00    0.602E+00
DAV:   5    -0.325576883468E+03   -0.46571E-02   -0.37162E-02  8236   0.130E+00    0.547E+00
DAV:   6    -0.325576618209E+03    0.26526E-03   -0.11550E-02  8256   0.117E+00    0.547E+00
DAV:   7    -0.325577884675E+03   -0.12665E-02   -0.84951E-03  9620   0.420E-01    0.525E+00
DAV:   8    -0.325578029889E+03   -0.14521E-03   -0.18810E-03  8752   0.225E-01    0.513E+00
DAV:   9    -0.325577717546E+03    0.31234E-03   -0.17243E-03  8208   0.327E-01    0.406E+00
DAV:  10    -0.325577624742E+03    0.92804E-04   -0.81981E-04  9896   0.121E-01    0.369E+00
DAV:  11    -0.325577645997E+03   -0.21255E-04   -0.24445E-04  8304   0.690E-02    0.368E+00
DAV:  12    -0.325577771894E+03   -0.12590E-03   -0.58821E-05  6224   0.647E-02    0.406E+00
DAV:  13    -0.325575844295E+03    0.19276E-02   -0.25544E-03  8536   0.319E-01    0.207E+00
DAV:  14    -0.325575653392E+03    0.19090E-03   -0.53288E-04  8608   0.128E-01    0.194E+00
DAV:  15    -0.325574430174E+03    0.12232E-02   -0.54284E-04  7896   0.140E-01    0.135E+00
DAV:  16    -0.325574120875E+03    0.30930E-03   -0.10571E-04  7520   0.639E-02    0.119E+00
DAV:  17    -0.325572719426E+03    0.14014E-02   -0.22408E-04  8320   0.124E-01    0.474E-01
DAV:  18    -0.325571857535E+03    0.86189E-03   -0.11828E-04  7504   0.112E-01    0.604E-02
DAV:  19    -0.325571739034E+03    0.11850E-03   -0.64192E-05  6544   0.405E-02    0.328E-02
DAV:  20    -0.325571848179E+03   -0.10915E-03   -0.92233E-06  4488   0.259E-02    0.504E-02
DAV:  21    -0.325571811719E+03    0.36461E-04   -0.48078E-06  4464   0.525E-02    0.335E-02
DAV:  22    -0.325571707538E+03    0.10418E-03   -0.50874E-06  4384   0.267E-02    0.272E-02
DAV:  23    -0.325571730700E+03   -0.23162E-04   -0.45678E-06  4320   0.185E-02    0.132E-02
DAV:  24    -0.325571762480E+03   -0.31780E-04   -0.25423E-06  4160   0.123E-02    0.106E-02
DAV:  25    -0.325571759126E+03    0.33542E-05   -0.20837E-06  4028   0.121E-02
   1 F= -.32557176E+03 E0= -.32557176E+03  d E =-.544306E-19

Pb3O4, as DFT relaxed it:
P42/mbc; a 8.821, b 8.821, c 6.608, α 90.0, β 90.0, γ 90.0
Pb 8h 0.161 0.856 0.500
Pb 4d 0.000 0.500 0.750
O 8h 0.863 0.406 0.500
O 8g 0.172 0.328 0.750
Pb has 3 or 6 O at 2.15–2.33 Å.

The relaxation of Pb3O4 on the coarser k-mesh, printed by the script:
step   energy/eV  volume/Å³  force/(eV/Å)  pressure/GPa  cycles
   1  -792.21768    529.253        0.0635        -1.133       9
   2  -792.27218    518.736         0.067        -0.239      11
   3  -792.28348    514.179        0.0127         0.021      11

VASP's OSZICAR for Pb3O4, on the final 4×3×3 k-mesh:
       N       E                     dE             d eps       ncg     rms          rms(c)
DAV:   1    -0.792292449395E+03   -0.79229E+03   -0.42459E+00  3940   0.185E+01    0.176E+00
DAV:   2    -0.792299025185E+03   -0.65758E-02   -0.68682E-01  5200   0.450E+00    0.923E-01
DAV:   3    -0.792303812054E+03   -0.47869E-02   -0.57298E-02  5504   0.125E+00    0.496E-01
DAV:   4    -0.792305543619E+03   -0.17316E-02   -0.11753E-02  5424   0.115E+00    0.182E-01
DAV:   5    -0.792305218675E+03    0.32494E-03   -0.21480E-03  5676   0.364E-01    0.432E-02
DAV:   6    -0.792305255480E+03   -0.36805E-04   -0.56985E-04  5392   0.149E-01    0.200E-02
DAV:   7    -0.792305257233E+03   -0.17535E-05   -0.32141E-05  2964   0.548E-02
   1 F= -.79230526E+03 E0= -.79230526E+03  d E =-.435818E-48

IrO2, as DFT relaxed it:
P42/mnm; a 4.474, b 4.474, c 3.161, α 90.0, β 90.0, γ 90.0
Ir 2a 0.500 0.500 0.500
O 4f 0.691 0.691 0.000
Ir has 6 O at 1.95–1.99 Å.

The relaxation of IrO2 on the coarser k-mesh, printed by the script:
step   energy/eV  volume/Å³  force/(eV/Å)  pressure/GPa  cycles
   1  -134.26151     63.982        0.1291        -3.195      30
   2  -134.26945     63.284        0.0069         0.023      11

VASP's OSZICAR for IrO2, on the final 11×8×8 k-mesh:
       N       E                     dE             d eps       ncg     rms          rms(c)
DAV:   1     0.747653878862E+03    0.74765E+03   -0.39004E+04 15968   0.165E+03
DAV:   2    -0.108244990824E+03   -0.85590E+03   -0.78937E+03 20520   0.787E+02
DAV:   3    -0.168968589591E+03   -0.60724E+02   -0.58565E+02 23240   0.205E+02
DAV:   4    -0.170697265900E+03   -0.17287E+01   -0.17150E+01 21480   0.395E+01
DAV:   5    -0.170749073730E+03   -0.51808E-01   -0.51744E-01 21992   0.757E+00
DAV:   6    -0.170750761435E+03   -0.16877E-02   -0.16868E-02 22216   0.125E+00    0.961E+01
DAV:   7    -0.133854853542E+03    0.36896E+02   -0.11362E+01 19332   0.220E+01    0.634E+01
DAV:   8    -0.134528466793E+03   -0.67361E+00   -0.10607E+01 23800   0.320E+01    0.434E+01
DAV:   9    -0.134899418263E+03   -0.37095E+00   -0.84269E-01 20792   0.647E+00    0.468E+01
DAV:  10    -0.134568228604E+03    0.33119E+00   -0.28035E-01 22896   0.674E+00    0.370E+01
DAV:  11    -0.134144566591E+03    0.42366E+00   -0.89941E-01 23360   0.114E+01    0.222E+01
DAV:  12    -0.134270328087E+03   -0.12576E+00   -0.11789E-01 17668   0.257E+00    0.115E+01
DAV:  13    -0.134281623816E+03   -0.11296E-01   -0.43063E-02 23108   0.229E+00    0.600E+00
DAV:  14    -0.134280180006E+03    0.14438E-02   -0.11808E-02 23372   0.830E-01    0.353E+00
DAV:  15    -0.134282714175E+03   -0.25342E-02   -0.25483E-03 22232   0.543E-01    0.475E+00
DAV:  16    -0.134284834267E+03   -0.21201E-02   -0.17892E-03 21080   0.411E-01    0.152E+00
DAV:  17    -0.134285180102E+03   -0.34583E-03   -0.35537E-04 21396   0.165E-01    0.258E-01
DAV:  18    -0.134285260196E+03   -0.80095E-04   -0.20379E-04 22832   0.125E-01    0.460E-01
DAV:  19    -0.134285469271E+03   -0.20907E-03   -0.35858E-04 21788   0.166E-01    0.204E-01
DAV:  20    -0.134285507321E+03   -0.38049E-04   -0.31524E-05 18564   0.453E-02    0.637E-02
DAV:  21    -0.134285514848E+03   -0.75276E-05   -0.19853E-05 23184   0.409E-02    0.492E-02
DAV:  22    -0.134285517784E+03   -0.29356E-05   -0.37482E-06 10484   0.216E-02    0.326E-02
DAV:  23    -0.134285519101E+03   -0.13172E-05   -0.37721E-06 11384   0.173E-02
   1 F= -.13428552E+03 E0= -.13427856E+03  d E =-.139256E-01  mag=    -0.0013
